# The study of a defect for F3-1: KH2Pb2AuO4

Its self-consistent runs, the preliminary ones and those for corrections included. Energies and band edges depend on the cutoff and k-points, and different programs and functionals share no zero. A gap that is reported also takes in k-points off these meshes
| Program | Functional | Cutoff (eV) | Cell | Å³/atom | k-points | Energy (eV) | Band edges on its mesh (eV) | Pressure (GPa) | Largest force (eV/Å) |
| --- | --- | --- | --- | --- | --- | --- | --- | --- | --- |
| Our DFT code | r2scan+rvv10 | 500 | K4Pb8Au4O16H8 | 15.988 | 8 | −163371.53763 | 6.9211 9.3401 | −0.281 | 0.0727 |
| Our DFT code | r2scan+rvv10 | 500 | K4Pb8Au4O16H8 | 15.962 | 8 | −163371.54387 | 6.9590 9.3822 | 0.003 | 0.0044 |
| Our DFT code | r2scan+rvv10 | 500 | K4Pb8Au4O16H8 | 15.962 | 25 | −163371.54364 | 7.0651 9.3778 | 0.003 | 0.0043 |
| Our DFT code | r2scan (the frozen core as stored) | 500 | K4Pb8Au4O16H8 | 15.962 | 8 | −163417.90802 | 6.9846 9.4535 | 1.114 | 0.0688 |
| Our DFT code | r2scan (the frozen core as stored) | 500 | K4Pb8Au4O16H8 | 15.962 | 25 | −163417.90781 | 7.0898 9.4488 | 1.114 | 0.0687 |
| Our DFT code | r2scan (the frozen core as stored) | 500 | K4Pb8Au4O16H8 | 15.962 | 25 | −163417.90781 | 7.0898 9.4488 |  |  |
| Our DFT code | hse06 (the frozen core as stored) | 500 | K4Pb8Au4O16H8 | 15.962 | 5 | −163245.00748 | 6.5867 9.5737 |  |  |
| Our DFT code | r2scan (the frozen core as stored) | 500 | K4Pb8Au4O16H8 | 15.962 | 12 | −163417.90790 | 7.0952 9.4706 | 1.114 | 0.0687 |
| VASP | r2scan | 420 | K4Pb8Au4O16H8 | 15.962 | 12 | −843.85200 |  | 0.232 | 0.1415 |
| VASP | r2scan+rvv10 | 420 | K4Pb8Au4O16H8 | 15.962 | 12 | −835.42185 |  | −0.731 | 0.1951 |
| Our DFT code | r2scan | 500 | K4Pb8Au4O16H8 | 15.962 | 8 | −163417.94183 | 6.9839 9.4519 | 1.110 | 0.0646 |
| Our DFT code | r2scan | 500 | K4Pb8Au4O16H8 | 15.962 | 25 | −163417.94161 | 7.0891 9.4472 | 1.111 | 0.0645 |
| Our DFT code | r2scan | 500 | K4Pb8Au4O16H8 | 15.962 | 8 | −163417.94183 | 6.9839 9.4519 |  |  |
| Our DFT code | r2scan | 500 | K4Pb8Au4O16H8 | 15.962 | 10 | −163417.94173 | 7.0625 9.4519 |  |  |
| VASP | r2scan+rvv10 | 420 | Au1 | 17.537 | 104 | −50.38272 |  | −1.647 | 0.0000 |
| VASP | r2scan+rvv10 | 420 | H2 | 764.940 | 1 | −6.80923 |  | −0.011 | 0.0265 |
| VASP | r2scan+rvv10 | 420 | K1 | 76.265 | 35 | −5.71510 |  | −0.081 | 0.0000 |
| VASP | r2scan+rvv10 | 420 | Pb1 | 31.126 | 72 | −55.89972 |  | −0.529 | 0.0000 |
| VASP | r2scan+rvv10 | 420 | Tl2 | 30.055 | 95 | −105.62103 |  | −0.894 | 0.0000 |
| Our DFT code | r2scan+rvv10 (spin) | 500 | Pb2O2 | 21.230 | 18 | −24971.52284 | 7.4174 9.2391 | −1.245 | 0.0577 |
| Our DFT code | r2scan+rvv10 | 500 | Pb2O2 | 19.870 | 15 | −24971.54483 | 8.2879 9.7909 | −0.002 | 0.0053 |
| Our DFT code | r2scan+rvv10 | 500 | Pb2O2 | 19.870 | 60 | −24971.54659 | 8.2866 9.9353 | −0.011 | 0.0100 |
| Our DFT code | r2scan+rvv10 (spin) | 500 | K4Pb4O8 | 17.769 | 19 | −58384.99107 | 6.5979 8.6522 | −1.236 | 0.0659 |
| Our DFT code | r2scan+rvv10 | 500 | K4Pb4O8 | 17.174 | 14 | −58385.03101 | 7.0384 9.0491 | −0.004 | 0.0137 |
| Our DFT code | r2scan+rvv10 | 500 | K4Pb4O8 | 17.174 | 74 | −58385.03081 | 7.0981 8.9839 | −0.003 | 0.0133 |
| Our DFT code | r2scan+rvv10 (spin) | 500 | K2H6Pb1O6 | 10.917 | 14 | −18509.82271 | 2.8452 5.6178 | −0.877 | 0.0745 |
| Our DFT code | r2scan+rvv10 | 500 | K2H6Pb1O6 | 10.714 | 10 | −18509.84054 | 3.0059 5.8168 | −0.276 | 0.0352 |
| Our DFT code | r2scan+rvv10 | 500 | K2H6Pb1O6 | 10.714 | 60 | −18509.84076 | 3.0059 5.8168 | −0.276 | 0.0354 |
| Our DFT code | r2scan+rvv10 (spin) | 500 | K8Pb12O28 | 15.917 | 8 | −171245.02736 | 6.2656 7.2755 | −1.929 | 0.1244 |
| Our DFT code | r2scan+rvv10 | 500 | K8Pb12O28 | 15.450 | 6 | −171245.19779 | 6.5600 7.7046 | −0.008 | 0.0233 |
| Our DFT code | r2scan+rvv10 | 500 | K8Pb12O28 | 15.450 | 22 | −171245.20155 | 6.5681 7.7044 | −0.006 | 0.0229 |
| Our DFT code | r2scan+rvv10 (spin) | 500 | K1Tl1O2 | 15.707 | 28 | −14133.32586 | 7.2142 8.4834 | −1.304 | 0.0070 |
| Our DFT code | r2scan+rvv10 | 500 | K1Tl1O2 | 15.471 | 16 | −14133.32925 | 7.3773 8.7244 | 0.011 | 0.0010 |
| Our DFT code | r2scan+rvv10 | 500 | K1Tl1O2 | 15.471 | 80 | −14133.32987 | 7.4047 8.7241 | 0.012 | 0.0011 |
| Our DFT code | r2scan+rvv10 (spin) | 500 | K4H4O4 | 13.625 | 21 | −8510.79095 | 2.9098 7.3941 | −0.586 | 0.1295 |
| Our DFT code | r2scan+rvv10 | 500 | K4H4O4 | 13.302 | 14 | −8510.80490 | 3.1280 7.7109 | 0.001 | 0.0458 |
| Our DFT code | r2scan+rvv10 | 500 | K4H4O4 | 13.302 | 72 | −8510.80500 | 3.1208 7.7108 | 0.001 | 0.0458 |
| Our DFT code | r2scan+rvv10 (spin) | 500 | K4Pb4O6 | 21.670 | 7 | −57251.31960 | 6.3765 8.3363 | −1.098 | 0.0150 |
| Our DFT code | r2scan+rvv10 | 500 | K4Pb4O6 | 20.833 | 4 | −57251.35512 | 6.3535 8.7009 | −0.026 | 0.0328 |
| Our DFT code | r2scan+rvv10 | 500 | K4Pb4O6 | 20.833 | 11 | −57251.36369 | 6.5815 8.7323 | −0.044 | 0.0328 |
| Our DFT code | r2scan+rvv10 (spin) | 500 | K2Tl2O2 | 23.227 | 25 | −27132.17962 | 6.2633 7.7715 | −0.677 | 0.0471 |
| Our DFT code | r2scan+rvv10 | 500 | K2Tl2O2 | 22.715 | 18 | −27132.18887 | 6.4920 8.3354 | −0.026 | 0.0192 |
| Our DFT code | r2scan+rvv10 | 500 | K2Tl2O2 | 22.715 | 86 | −27132.18762 | 6.4926 7.9692 | −0.023 | 0.0207 |

Its other runs
| Program | Run | Functional | Cutoff or basis | Atoms | k-mesh | Charge | Energy (eV) | Levels round the gap (eV) |
| --- | --- | --- | --- | --- | --- | --- | --- | --- |
| VASP | supercell | pbesol | 420 eV | 80 | one point |  | −406.77500 | 1.518 1.717 3.781 3.973 |
| VASP | supercell | pbesol | 420 eV | 80 | one point | -1 | −401.83505 | 1.781 1.947 3.717 3.911 |
| VASP | supercell | pbesol | 420 eV | 80 | one point | -1 | −401.96613 | 1.698 1.944 3.747 3.970 |
| VASP | supercell | pbesol | 420 eV | 80 | one point | -1 | −401.86697 | 1.683 1.976 3.719 3.895 |
| VASP | supercell | pbesol | 420 eV | 80 | one point | +1 | −405.62146 | 1.408 1.500 1.756 3.804 |
| VASP | supercell | pbesol | 420 eV | 80 | one point | +1 | −405.62064 | 1.409 1.498 1.754 3.808 |
| VASP | supercell | pbesol | 420 eV | 80 | one point | +1 | −404.45869 | 1.487 1.746 3.442 3.929 |
| VASP | supercell | pbesol | 420 eV | 80 | one point | -3 | −394.57096 | 1.857 3.644 3.901 3.937 |
| VASP | supercell | pbesol | 420 eV | 80 | one point | -3 | −394.57085 | 1.860 3.644 3.902 3.937 |
| VASP | supercell | pbesol | 420 eV | 80 | one point | -3 | −394.57024 | 1.863 3.647 3.905 3.940 |
| VASP | supercell | pbesol | 420 eV | 80 | one point | -3 | −394.56983 | 1.858 3.645 3.904 3.938 |
| VASP | supercell | pbesol | 420 eV | 80 | one point | -2 | −398.26289 | 1.887 3.671 3.914 3.946; 1.641 1.893 3.759 3.976 |
| VASP | supercell | pbesol | 420 eV | 80 | one point | -2 | −398.26432 | 1.887 3.659 3.907 3.939; 1.624 1.894 3.749 3.970 |
| VASP | supercell | pbesol | 420 eV | 80 | one point |  | −403.87366 | 1.492 1.746 3.788 3.979; 1.515 1.533 1.872 3.796 |
| VASP | supercell | pbesol | 420 eV | 80 | one point |  | −403.87362 | 1.494 1.748 3.788 3.979; 1.516 1.534 1.876 3.796 |
| VASP | supercell | r2scan+rvv10 | 420 eV | 80 | one point |  | −1670.94983 | 2.180 2.415 4.828 5.028 |
| VASP | supercell | r2scan+rvv10 | 420 eV | 80 | one point | -1 | −1663.48107 | 2.356 2.642 4.770 4.993 |
| VASP | supercell | r2scan+rvv10 | 420 eV | 80 | one point | +1 | −1668.59679 | 2.054 2.192 2.490 4.842 |
| VASP | supercell | r2scan+rvv10 | 420 eV | 80 | one point |  | −1666.14605 | 2.151 2.414 4.820 5.024; 2.150 2.236 2.668 4.828 |
